# A search for the first reaction for S1: EuAs3W3O18

Its self-consistent runs, the preliminary ones and those for corrections included. Energies and band edges depend on the program, functional, cutoff and k-points. VASP's pressures are less well converged than its energies
| Program | Functional | Cutoff (eV) | Cell | Å³/atom | k-points | Energy (eV) | Pressure (GPa) | Largest force (eV/Å) |
| --- | --- | --- | --- | --- | --- | --- | --- | --- |
| VASP | r2scan+rvv10 (spin) | 500 | As8O20 | 12.287 | 9 | −264.60249 |  | 0.0824 |
| VASP | r2scan+rvv10 | 600 | As8O20 | 12.138 | 6 | −264.63258 | −0.054 | 0.0322 |
| VASP | r2scan+rvv10 | 600 | As8O20 | 12.138 | 18 | −264.64078 | −0.042 | 0.0330 |
| VASP | r2scan+rvv10 (spin) | 500 | W8O24 | 13.453 | 10 | −637.95511 |  | 0.4422 |
| VASP | r2scan+rvv10 | 600 | W8O24 | 12.775 | 6 | −638.16603 | −0.126 | 0.0266 |
| VASP | r2scan+rvv10 | 600 | W8O24 | 12.775 | 26 | −638.22359 | −0.136 | 0.0667 |
| VASP | r2scan+rvv10 (spin) | 500 | Eu2As2O8 | 12.292 | 8 | −181.08066 |  | 0.1109 |
| VASP | r2scan+rvv10 (spin) | 600 | Eu2As2O8 | 12.089 | 8 | −181.11244 | 0.037 | 0.0014 |
| VASP | r2scan+rvv10 (spin) | 600 | Eu2As2O8 | 12.089 | 36 | −181.11246 | −0.032 | 0.0011 |
| VASP | r2scan+rvv10 (spin) | 500 | Eu2As2O8 | 12.089 | 14 | −181.10155 |  | 0.0090 |
| VASP | r2scan+rvv10 (spin) | 500 | Eu2As2O8 | 12.089 | 14 | −181.10125 |  | 0.0091 |
| VASP | r2scan+rvv10 (spin) | 500 | Eu4As4O16 | 12.089 | 20 | −362.19256 |  | 0.0224 |
| VASP | r2scan+rvv10 (spin) | 500 | Eu2As2O8 | 12.089 | 16 | −181.10301 |  | 0.0089 |
| VASP | r2scan+rvv10 (spin) | 600 | Eu2As2O8 | 12.089 | 26 | −181.11252 | −0.092 | 0.0041 |
| VASP | r2scan+rvv10 (spin) | 500 | Zn4O8 | 9.665 | 8 | −91.44643 |  | 0.0824 |
| VASP | r2scan+rvv10 | 600 | Zn4O8 | 9.568 | 6 | −91.43983 | 0.097 | 0.0053 |
| VASP | r2scan+rvv10 | 600 | Zn4O8 | 9.568 | 22 | −91.43944 | 0.232 | 0.0064 |
| VASP | r2scan+rvv10 (spin) | 500 | Zn2O2 | 11.788 | 21 | −35.15906 |  | 0.0176 |
| VASP | r2scan+rvv10 | 600 | Zn2O2 | 11.757 | 10 | −35.15202 | −0.087 | 0.0009 |
| VASP | r2scan+rvv10 | 600 | Zn2O2 | 11.757 | 48 | −35.15797 | −0.015 | 0.0007 |
| VASP | r2scan+rvv10 (spin) | 500 | Zn1O1 | 11.784 | 16 | −17.56121 |  | 0.0000 |
| VASP | r2scan+rvv10 | 600 | Zn1O1 | 11.739 | 10 | −17.55696 | −0.079 | 0.0000 |
| VASP | r2scan+rvv10 | 600 | Zn1O1 | 11.739 | 35 | −17.56191 | −0.013 | 0.0000 |
| VASP | r2scan+rvv10 (spin) | 500 | Zn4O4 | 12.324 | 12 | −70.00801 |  | 0.0196 |
| VASP | r2scan+rvv10 | 600 | Zn4O4 | 12.273 | 9 | −70.00245 | −0.028 | 0.0012 |
| VASP | r2scan+rvv10 | 600 | Zn4O4 | 12.273 | 33 | −70.00913 | −0.008 | 0.0010 |
| VASP | r2scan+rvv10 (spin) | 500 | Zn2W2O8 | 10.999 | 15 | −195.58660 |  | 0.2032 |
| VASP | r2scan+rvv10 | 600 | Zn2W2O8 | 10.852 | 14 | −195.61184 | 0.165 | 0.0097 |
| VASP | r2scan+rvv10 | 600 | Zn2W2O8 | 10.852 | 52 | −195.61154 | 0.136 | 0.0105 |
